# Thermal conductivity of the lattice: Na4MnSiPt2Pb4CSeF36, polymorph S74

The nominal charges in Na4MnSiPt2Pb4CSeF36 are Na +1, Mn +4, Si +4, Pt +4, Pb +2, C +4, Se +4 and F -1.

Thermal conductivity of the lattice of polymorph S74, from three-phonon and isotope scattering in the learned potential (phono3py, relaxation times, with the terms between branches)
| T (K) | Mean over directions (W/(m K)) | Share from coherence between branches |
| --- | --- | --- |
| 100 | 0.351 | 50% |
| 200 | 0.372 | 75% |
| 300 | 0.407 | 83% |
| 600 | 0.480 | 92% |
| 900 | 0.531 | 95% |

At 300 K, in W/(m K)
| Mean | Error bar | Along a | Along b | Along c | Mean with 30 nm grains |
| --- | --- | --- | --- | --- | --- |
| 0.41 | ±0.05 | 0.374 | 0.374 | 0.451 | 0.401 |

Sources of the error bar of S74, added in quadrature
| Source | Arithmetic | Change (W/(m K)) |
| --- | --- | --- |
| Mesh, carried on to an endless one | (0.407 − 0.393)/(∛(80/36) − 1) | 0.046 |
| Range of the constants | 0.395 − 0.393 | 0.002 |

Diffusivity κ/C and effusivity √(κC) of S74, from the mean conductivity and the harmonic heat capacity
| T (K) | κ (W/(m K)) | C (MJ/(m³ K)) | Diffusivity (mm²/s) | Effusivity (W √s/(m² K)) |
| --- | --- | --- | --- | --- |
| 100 | 0.351 | 1.28 | 0.274 | 670 |
| 300 | 0.407 | 2.31 | 0.176 | 970 |
| 600 | 0.480 | 2.68 | 0.179 | 1130 |

The modes of S74 at 300 K, with medians weighted by the heat carried as particles
| Median frequency (THz) | Speed (km/s) | Lifetime (ps) | Mean free path (nm) |
| --- | --- | --- | --- |
| 0.7 | 1.11 | 1.7 | 1.5 |

Anharmonicity of S74
| T (K) | Width ÷ frequency, capped at 100%, mean by heat capacity | Heat capacity in overdamped modes | Anharmonic share of the rms force |
| --- | --- | --- | --- |
| 100 | 3.9% | 0.0% | 22% |
| 300 | 9.1% | 0.0% | 39% |
| 600 | 16.5% | 0.0% | 63% |

Limits and warnings
The bar is the mean's alone, and covers the mesh and the range of the third-order constants, but those constants weren't tested against DFT for S74. It doesn't cover the harmonic supercell's size, four-phonon scattering, the shift of frequencies with temperature or defects, which may matter more.
In S74 the modes' widths at 300 K average 9% of their frequencies, counting none as over 100%, and modes wider than their frequency hold 0.0% of the heat capacity. The theory takes the widths to be small, so the value is far rougher than its bar.
With the force constants interpolated between the supercell's own wave vectors, S74 has imaginary modes down to 0.19i THz, which are left out of any sum that meets them. At q = (−1/10, −1/10, 1/10) in the conventional cell's reciprocal axes, interpolation gives 0.19i THz, and a supercell that holds that wave vector gives 0.22 THz. So that mode is an artefact of the interpolation.
The potential has no spins, so magnetic order, its heat capacity and its coupling to the lattice are left out.
In S74 63% of the rms force at 600 K isn't harmonic, so its values at that temperature and above are rough.
For Na in S74 64% of the rms force isn't harmonic at 300 K, so that element's motion is rough from there.
No separate long-range electric term is added to the phonons, so the splitting of longitudinal from transverse optical modes is missing at Γ and rough near it.
The values are for a perfect crystal, and assume that the phase survives at each temperature.

Wall time and hardware
The test of anharmonicity, the third-order constants and phono3py's three runs, in the learned potential, for S74 (50 atoms in the cell): 1,283 s on one H100 and 20 CPU cores, both shared with up to five other calculations.




